# A search for the first reaction for S42: TbPrHf2F14

Its self-consistent runs, the preliminary ones and those for corrections included. Energies and band edges depend on the cutoff and k-points, and different programs and functionals share no zero
| Program | Functional | Cutoff (eV) | Cell | Å³/atom | k-points | Energy (eV) | Pressure (GPa) | Largest force (eV/Å) |
| --- | --- | --- | --- | --- | --- | --- | --- | --- |
| VASP | r2scan+rvv10 (spin) | 500 | Hf4F16 | 11.810 | 11 | −317.80547 |  | 0.0531 |
| VASP | r2scan+rvv10 | 600 | Hf4F16 | 11.557 | 6 | −317.78260 | 0.009 | 0.0222 |
| VASP | r2scan+rvv10 | 600 | Hf4F16 | 11.557 | 32 | −317.78367 | 0.046 | 0.0213 |
| VASP | r2scan+rvv10 (spin) | 500 | Hf6F24 | 12.062 | 8 | −476.41559 |  | 0.1046 |
| VASP | r2scan+rvv10 | 600 | Hf6F24 | 11.857 | 6 | −476.40001 | 0.163 | 0.0254 |
| VASP | r2scan+rvv10 | 600 | Hf6F24 | 11.857 | 21 | −476.40093 | 0.190 | 0.0243 |
| VASP | r2scan+rvv10 | 600 | O1H2 | 650.000 | 1 | −15.06426 | −0.002 | 0.0012 |
| VASP | r2scan+rvv10 (spin) | 500 | H24O12 | 7.553 | 6 | −189.25167 |  | 0.1471 |
| VASP | r2scan+rvv10 | 600 | H24O12 | 7.623 | 6 | −189.36404 | 0.038 | 0.0119 |
| VASP | r2scan+rvv10 | 600 | H24O12 | 7.623 | 16 | −189.36406 | −0.232 | 0.0119 |
| VASP | r2scan+rvv10 (spin) | 500 | H24O12 | 7.799 | 6 | −189.14530 |  | 0.1302 |
| VASP | r2scan+rvv10 | 600 | H24O12 | 7.701 | 6 | −189.29032 | 0.011 | 0.0062 |
| VASP | r2scan+rvv10 | 600 | H24O12 | 7.701 | 18 | −189.29003 | −0.193 | 0.0065 |
| VASP | r2scan+rvv10 (spin) | 500 | H8O4 | 6.227 | 12 | −63.04217 |  | 0.1829 |
| VASP | r2scan+rvv10 | 600 | H8O4 | 6.064 | 12 | −63.09340 | 0.126 | 0.0226 |
| VASP | r2scan+rvv10 | 600 | H8O4 | 6.064 | 40 | −63.09294 | −0.169 | 0.0225 |
| VASP | r2scan+rvv10 (spin) | 500 | Hf4H24O12F16 | 9.109 | 6 | −507.79078 |  | 0.3128 |
| VASP | r2scan+rvv10 | 600 | Hf4H24O12F16 | 9.010 | 6 | −507.88182 | 0.047 | 0.0397 |
| VASP | r2scan+rvv10 | 600 | Hf4H24O12F16 | 9.010 | 17 | −507.88139 | −0.077 | 0.0397 |
| VASP | r2scan+rvv10 (spin) | 500 | Hf8F32 | 11.915 | 6 | −635.57654 |  | 0.0982 |
| VASP | r2scan+rvv10 | 600 | Hf8F32 | 11.664 | 4 | −635.54712 | 0.130 | 0.0127 |
| VASP | r2scan+rvv10 | 600 | Hf8F32 | 11.664 | 12 | −635.54594 | 0.143 | 0.0129 |
| VASP | r2scan+rvv10 (spin, 4f in the core) | 500 | Tb2Hf4F22 | 14.385 | 6 | −432.33877 |  | 0.2255 |
| VASP | r2scan+rvv10 (4f in the core) | 600 | Tb2Hf4F22 | 14.271 | 5 | −432.28641 | −0.023 | 0.0193 |
| VASP | r2scan+rvv10 (4f in the core) | 600 | Tb2Hf4F22 | 14.271 | 12 | −432.28862 | −0.016 | 0.0193 |
